# Thermodynamic integration for Bi: Er3Bi8Sb

Its self-consistent runs, the preliminary ones and those for corrections included. Energies and band edges depend on the cutoff and k-points, and different programs and functionals share no zero
| Program | Functional | Cutoff (eV) | Cell | Å³/atom | k-points | Energy (eV) | Pressure (GPa) | Largest force (eV/Å) |
| --- | --- | --- | --- | --- | --- | --- | --- | --- |
| VASP | r2scan+rvv10 | 600 | Bi2 | 35.634 | 40 | −115.75080 | −0.025 | 0.0459 |
| VASP | r2scan+rvv10 | 600 | Bi16 | 36.775 | 10 | −921.28107 | −1.345 | 1.1387 |
| VASP | r2scan+rvv10 | 600 | Bi24 | 35.598 | 7 | −1387.65659 | 0.344 | 0.9430 |
| VASP | r2scan+rvv10 | 600 | Bi24 | 35.017 | 6 | −1382.16005 | 1.331 | 1.8161 |
| VASP | r2scan+rvv10 | 600 | Bi16 | 35.336 | 10 | −923.54695 | 0.432 | 1.8324 |
| VASP | r2scan+rvv10 | 600 | Bi16 | 35.538 | 10 | −921.43619 | 1.126 | 1.4470 |
| VASP | r2scan+rvv10 | 600 | Bi24 | 37.563 | 7 | −1386.99906 | −1.072 | 0.9565 |
| VASP | r2scan+rvv10 | 600 | Bi24 | 36.824 | 6 | −1386.65277 | −0.739 | 1.5226 |
| VASP | r2scan+rvv10 | 600 | Bi16 | 36.099 | 10 | −924.90263 | −0.683 | 0.9455 |
| VASP | r2scan+rvv10 | 600 | Bi16 | 36.474 | 10 | −921.66686 | −0.831 | 1.0447 |
| VASP | r2scan+rvv10 | 600 | Bi24 | 36.791 | 7 | −1387.22847 | −0.475 | 1.0443 |
| VASP | r2scan+rvv10 | 600 | Bi24 | 36.237 | 6 | −1388.11772 | −0.713 | 0.7097 |
| VASP | r2scan+rvv10 | 600 | Bi16 | 34.979 | 10 | −924.84750 | 0.943 | 1.4469 |
| VASP | r2scan+rvv10 | 600 | Bi16 | 34.963 | 10 | −925.30029 | 0.639 | 0.8069 |
| VASP | r2scan+rvv10 | 600 | Bi24 | 36.588 | 7 | −1383.04150 | −0.494 | 1.7723 |
| VASP | r2scan+rvv10 | 600 | Bi24 | 36.961 | 6 | −1387.56381 | −0.235 | 1.1907 |
| VASP | r2scan+rvv10 | 600 | Bi16 | 37.519 | 10 | −920.49093 | 0.681 | 1.6594 |
| VASP | r2scan+rvv10 | 600 | Bi16 | 36.375 | 10 | −920.81797 | 0.688 | 1.3771 |
| VASP | r2scan+rvv10 | 600 | Bi24 | 35.262 | 7 | −1382.45573 | −0.514 | 1.4102 |
